# Tests for magnetic moments: ZnSb12O19

The nominal charges in ZnSb12O19 are Zn +2, Sb +3 and O -2.

Our DFT code, spin-polarised r²SCAN, polymorph S4, seeded moments: parallel (some lines and columns)
Crystal: 64 atoms, lattice volume = 1081.939 Å³
Starting moments: Σ|m| = 64 μB on 64 of 64 sites
SCF iter   1: F=-184209.429002 eV  dr2=4.02e1  M=0.000 μB ∫|m|=9.832 μB
SCF iter   2: F=-184220.146513 eV  dr2=1.60e1  M=0.000 μB ∫|m|=7.291 μB
SCF iter  10: F=-184225.233606 eV  dr2=3.66e-5  M=0.000 μB ∫|m|=0.224 μB
SCF iter  18: F=-184225.234399 eV  dr2=5.10e-10  M=0.000 μB ∫|m|=0.000 μB
SCF converged after 18 iterations
Magnetization: 0.0000 μB (306.0000 up, 306.0000 down)
Absolute magnetization: 0.0001 μB (∫|ρ↑−ρ↓|, with the PAW one-centre terms)
E sigma→0 (E₀):  -184225.234399 eV

Our DFT code, spin-polarised r²SCAN, polymorph S4, seeded moments: opposed 1 (some lines and columns)
Crystal: 64 atoms, lattice volume = 1081.939 Å³
Starting moments: Σ|m| = 64 μB on 64 of 64 sites
SCF iter   1: F=-184208.397789 eV  dr2=3.96e1  M=0.000 μB ∫|m|=11.377 μB
SCF iter   2: F=-184219.297140 eV  dr2=1.60e1  M=0.000 μB ∫|m|=9.137 μB
SCF iter  10: F=-184225.232486 eV  dr2=2.04e-5  M=0.000 μB ∫|m|=0.344 μB
SCF iter  19: F=-184225.234399 eV  dr2=6.74e-11  M=0.000 μB ∫|m|=0.000 μB
SCF converged after 19 iterations
Magnetization: 0.0000 μB (306.0000 up, 306.0000 down)
Absolute magnetization: 0.0001 μB (∫|ρ↑−ρ↓|, with the PAW one-centre terms)
E sigma→0 (E₀):  -184225.234399 eV

Our DFT code, spin-polarised r²SCAN, polymorph S4, seeded moments: opposed 2 (some lines and columns)
Crystal: 64 atoms, lattice volume = 1081.939 Å³
Starting moments: Σ|m| = 64 μB on 64 of 64 sites
SCF iter   1: F=-184208.567464 eV  dr2=3.95e1  M=0.000 μB ∫|m|=10.813 μB
SCF iter   2: F=-184219.379969 eV  dr2=1.60e1  M=0.000 μB ∫|m|=8.702 μB
SCF iter  10: F=-184225.232271 eV  dr2=2.53e-5  M=0.000 μB ∫|m|=0.364 μB
SCF iter  19: F=-184225.234399 eV  dr2=7.05e-11  M=0.000 μB ∫|m|=0.000 μB
SCF converged after 19 iterations
Magnetization: 0.0000 μB (306.0000 up, 306.0000 down)
Absolute magnetization: 0.0001 μB (∫|ρ↑−ρ↓|, with the PAW one-centre terms)
E sigma→0 (E₀):  -184225.234399 eV

Our DFT code, spin-polarised r²SCAN, polymorph F3 (state F3-1), seeded moments: parallel (some lines and columns)
Crystal: 64 atoms, lattice volume = 1046.919 Å³
Starting moments: Σ|m| = 64 μB on 64 of 64 sites
SCF iter   1: F=-184210.005248 eV  dr2=3.86e1  M=0.000 μB ∫|m|=9.812 μB
SCF iter   2: F=-184220.137934 eV  dr2=1.56e1  M=0.000 μB ∫|m|=7.261 μB
SCF iter  10: F=-184225.066928 eV  dr2=2.56e-5  M=0.000 μB ∫|m|=0.237 μB
SCF iter  18: F=-184225.067806 eV  dr2=4.65e-10  M=0.000 μB ∫|m|=0.000 μB
SCF converged after 18 iterations
Magnetization: 0.0000 μB (306.0000 up, 306.0000 down)
Absolute magnetization: 0.0001 μB (∫|ρ↑−ρ↓|, with the PAW one-centre terms)
E sigma→0 (E₀):  -184225.067806 eV

Our DFT code, spin-polarised r²SCAN, polymorph F3 (state F3-1), seeded moments: opposed 1 (some lines and columns)
Crystal: 64 atoms, lattice volume = 1046.919 Å³
Starting moments: Σ|m| = 64 μB on 64 of 64 sites
SCF iter   1: F=-184208.922077 eV  dr2=3.81e1  M=0.000 μB ∫|m|=11.412 μB
SCF iter   2: F=-184219.263988 eV  dr2=1.56e1  M=0.000 μB ∫|m|=9.146 μB
SCF iter  10: F=-184225.065492 eV  dr2=1.67e-5  M=0.000 μB ∫|m|=0.376 μB
SCF iter  19: F=-184225.067806 eV  dr2=8.95e-11  M=0.000 μB ∫|m|=0.000 μB
SCF converged after 19 iterations
Magnetization: 0.0000 μB (306.0000 up, 306.0000 down)
Absolute magnetization: 0.0001 μB (∫|ρ↑−ρ↓|, with the PAW one-centre terms)
E sigma→0 (E₀):  -184225.067806 eV

Our DFT code, spin-polarised r²SCAN, polymorph F3 (state F3-1), seeded moments: opposed 2 (some lines and columns)
Crystal: 64 atoms, lattice volume = 1046.919 Å³
Starting moments: Σ|m| = 64 μB on 64 of 64 sites
SCF iter   1: F=-184208.959346 eV  dr2=3.81e1  M=0.000 μB ∫|m|=10.875 μB
SCF iter   2: F=-184219.324740 eV  dr2=1.56e1  M=0.000 μB ∫|m|=8.721 μB
SCF iter  11: F=-184225.067699 eV  dr2=3.28e-5  M=0.000 μB ∫|m|=0.059 μB
SCF iter  20: F=-184225.067806 eV  dr2=1.99e-11  M=0.000 μB ∫|m|=0.000 μB
SCF converged after 20 iterations
Magnetization: 0.0000 μB (306.0000 up, 306.0000 down)
Absolute magnetization: 0.0000 μB (∫|ρ↑−ρ↓|, with the PAW one-centre terms)
E sigma→0 (E₀):  -184225.067806 eV

Our DFT code, spin-polarised r²SCAN, polymorph S144, seeded moments: parallel (some lines and columns)
Crystal: 64 atoms, lattice volume = 1119.534 Å³
Starting moments: Σ|m| = 64 μB on 64 of 64 sites
SCF iter   1: F=-184211.515399 eV  dr2=3.71e1  M=0.000 μB ∫|m|=9.779 μB
SCF iter   2: F=-184220.577866 eV  dr2=1.49e1  M=0.000 μB ∫|m|=7.276 μB
SCF iter  10: F=-184224.794326 eV  dr2=4.46e-5  M=0.000 μB ∫|m|=0.186 μB
SCF iter  18: F=-184224.794896 eV  dr2=3.49e-10  M=0.000 μB ∫|m|=0.000 μB
SCF converged after 18 iterations
Magnetization: 0.0000 μB (306.0000 up, 306.0000 down)
Absolute magnetization: 0.0001 μB (∫|ρ↑−ρ↓|, with the PAW one-centre terms)
E sigma→0 (E₀):  -184224.794896 eV

Our DFT code, spin-polarised r²SCAN, polymorph S144, seeded moments: opposed 1 (some lines and columns)
Crystal: 64 atoms, lattice volume = 1119.534 Å³
Starting moments: Σ|m| = 64 μB on 64 of 64 sites
SCF iter   1: F=-184210.573363 eV  dr2=3.65e1  M=0.000 μB ∫|m|=11.320 μB
SCF iter   2: F=-184219.734337 eV  dr2=1.49e1  M=0.000 μB ∫|m|=9.127 μB
SCF iter  10: F=-184224.793101 eV  dr2=2.34e-5  M=0.000 μB ∫|m|=0.333 μB
SCF iter  19: F=-184224.794896 eV  dr2=3.54e-11  M=0.000 μB ∫|m|=0.000 μB
SCF converged after 19 iterations
Magnetization: 0.0000 μB (306.0000 up, 306.0000 down)
Absolute magnetization: 0.0001 μB (∫|ρ↑−ρ↓|, with the PAW one-centre terms)
E sigma→0 (E₀):  -184224.794896 eV

Our DFT code, spin-polarised r²SCAN, polymorph S144, seeded moments: opposed 2 (some lines and columns)
Crystal: 64 atoms, lattice volume = 1119.534 Å³
Starting moments: Σ|m| = 64 μB on 64 of 64 sites
SCF iter   1: F=-184210.672017 eV  dr2=3.65e1  M=0.000 μB ∫|m|=10.842 μB
SCF iter   2: F=-184219.836436 eV  dr2=1.49e1  M=0.000 μB ∫|m|=8.678 μB
SCF iter  10: F=-184224.793121 eV  dr2=2.41e-5  M=0.000 μB ∫|m|=0.330 μB
SCF iter  19: F=-184224.794896 eV  dr2=3.49e-11  M=0.000 μB ∫|m|=0.000 μB
SCF converged after 19 iterations
Magnetization: 0.0000 μB (306.0000 up, 306.0000 down)
Absolute magnetization: 0.0001 μB (∫|ρ↑−ρ↓|, with the PAW one-centre terms)
E sigma→0 (E₀):  -184224.794896 eV

Our DFT code, spin-polarised r²SCAN, polymorph S153, seeded moments: parallel (some lines and columns)
Crystal: 64 atoms, lattice volume = 1118.573 Å³
Starting moments: Σ|m| = 64 μB on 64 of 64 sites
SCF iter   1: F=-184211.484827 eV  dr2=3.72e1  M=0.000 μB ∫|m|=9.775 μB
SCF iter   2: F=-184220.579313 eV  dr2=1.49e1  M=0.000 μB ∫|m|=7.272 μB
SCF iter  10: F=-184224.791262 eV  dr2=4.32e-5  M=0.000 μB ∫|m|=0.185 μB
SCF iter  18: F=-184224.791827 eV  dr2=3.78e-10  M=0.000 μB ∫|m|=0.000 μB
SCF converged after 18 iterations
Magnetization: 0.0000 μB (306.0000 up, 306.0000 down)
Absolute magnetization: 0.0001 μB (∫|ρ↑−ρ↓|, with the PAW one-centre terms)
E sigma→0 (E₀):  -184224.791827 eV

Our DFT code, spin-polarised r²SCAN, polymorph S153, seeded moments: opposed 1 (some lines and columns)
Crystal: 64 atoms, lattice volume = 1118.573 Å³
Starting moments: Σ|m| = 64 μB on 64 of 64 sites
SCF iter   1: F=-184210.533614 eV  dr2=3.65e1  M=0.000 μB ∫|m|=11.358 μB
SCF iter   2: F=-184219.732901 eV  dr2=1.48e1  M=0.000 μB ∫|m|=9.152 μB
SCF iter  10: F=-184224.789963 eV  dr2=2.51e-5  M=0.000 μB ∫|m|=0.339 μB
SCF iter  19: F=-184224.791827 eV  dr2=3.67e-11  M=0.000 μB ∫|m|=0.000 μB
SCF converged after 19 iterations
Magnetization: 0.0000 μB (306.0000 up, 306.0000 down)
Absolute magnetization: 0.0001 μB (∫|ρ↑−ρ↓|, with the PAW one-centre terms)
E sigma→0 (E₀):  -184224.791827 eV

Our DFT code, spin-polarised r²SCAN, polymorph S153, seeded moments: opposed 2 (some lines and columns)
Crystal: 64 atoms, lattice volume = 1118.573 Å³
Starting moments: Σ|m| = 64 μB on 64 of 64 sites
SCF iter   1: F=-184210.633538 eV  dr2=3.66e1  M=0.000 μB ∫|m|=10.642 μB
SCF iter   2: F=-184219.825671 eV  dr2=1.48e1  M=0.000 μB ∫|m|=8.542 μB
SCF iter  10: F=-184224.790146 eV  dr2=2.59e-5  M=0.000 μB ∫|m|=0.321 μB
SCF iter  19: F=-184224.791827 eV  dr2=3.64e-11  M=0.000 μB ∫|m|=0.000 μB
SCF converged after 19 iterations
Magnetization: 0.0000 μB (306.0000 up, 306.0000 down)
Absolute magnetization: 0.0001 μB (∫|ρ↑−ρ↓|, with the PAW one-centre terms)
E sigma→0 (E₀):  -184224.791827 eV

Our DFT code, spin-polarised r²SCAN, polymorph S305, seeded moments: parallel (some lines and columns)
Crystal: 32 atoms, lattice volume = 558.055 Å³
Starting moments: Σ|m| = 32 μB on 32 of 32 sites
SCF iter   1: F=-92105.247411 eV  dr2=1.90e1  M=0.000 μB ∫|m|=4.919 μB
SCF iter   2: F=-92110.013443 eV  dr2=7.63e0  M=0.000 μB ∫|m|=3.653 μB
SCF iter  10: F=-92112.277930 eV  dr2=2.05e-5  M=0.000 μB ∫|m|=0.097 μB
SCF iter  18: F=-92112.278235 eV  dr2=2.06e-10  M=0.000 μB ∫|m|=0.000 μB
SCF converged after 18 iterations
Magnetization: 0.0000 μB (153.0000 up, 153.0000 down)
Absolute magnetization: 0.0000 μB (∫|ρ↑−ρ↓|, with the PAW one-centre terms)
E sigma→0 (E₀):  -92112.278235 eV

Our DFT code, spin-polarised r²SCAN, polymorph S305, seeded moments: opposed 1 (some lines and columns)
Crystal: 32 atoms, lattice volume = 558.055 Å³
Starting moments: Σ|m| = 32 μB on 32 of 32 sites
SCF iter   1: F=-92104.714335 eV  dr2=1.87e1  M=0.000 μB ∫|m|=5.816 μB
SCF iter   2: F=-92109.563064 eV  dr2=7.62e0  M=0.000 μB ∫|m|=4.685 μB
SCF iter  10: F=-92112.277500 eV  dr2=1.11e-5  M=0.000 μB ∫|m|=0.149 μB
SCF iter  19: F=-92112.278235 eV  dr2=2.33e-11  M=0.000 μB ∫|m|=0.000 μB
SCF converged after 19 iterations
Magnetization: 0.0000 μB (153.0000 up, 153.0000 down)
Absolute magnetization: 0.0000 μB (∫|ρ↑−ρ↓|, with the PAW one-centre terms)
E sigma→0 (E₀):  -92112.278235 eV

Our DFT code, spin-polarised r²SCAN, polymorph S305, seeded moments: opposed 2 (some lines and columns)
Crystal: 32 atoms, lattice volume = 558.055 Å³
Starting moments: Σ|m| = 32 μB on 32 of 32 sites
SCF iter   1: F=-92104.791285 eV  dr2=1.87e1  M=0.000 μB ∫|m|=5.489 μB
SCF iter   2: F=-92109.626961 eV  dr2=7.62e0  M=0.000 μB ∫|m|=4.387 μB
SCF iter  10: F=-92112.277537 eV  dr2=1.14e-5  M=0.000 μB ∫|m|=0.146 μB
SCF iter  19: F=-92112.278235 eV  dr2=1.98e-11  M=0.000 μB ∫|m|=0.000 μB
SCF converged after 19 iterations
Magnetization: 0.0000 μB (153.0000 up, 153.0000 down)
Absolute magnetization: 0.0000 μB (∫|ρ↑−ρ↓|, with the PAW one-centre terms)
E sigma→0 (E₀):  -92112.278235 eV

Our DFT code, spin-polarised r²SCAN, polymorph S380, seeded moments: parallel (some lines and columns)
Crystal: 32 atoms, lattice volume = 552.570 Å³
Starting moments: Σ|m| = 32 μB on 32 of 32 sites
SCF iter   1: F=-92104.478756 eV  dr2=2.01e1  M=0.000 μB ∫|m|=4.912 μB
SCF iter   2: F=-92109.802574 eV  dr2=7.93e0  M=0.000 μB ∫|m|=3.651 μB
SCF iter  10: F=-92112.237399 eV  dr2=4.54e-5  M=0.000 μB ∫|m|=0.086 μB
SCF iter  18: F=-92112.237665 eV  dr2=2.23e-10  M=0.000 μB ∫|m|=0.000 μB
SCF converged after 18 iterations
Magnetization: 0.0000 μB (153.0000 up, 153.0000 down)
Absolute magnetization: 0.0001 μB (∫|ρ↑−ρ↓|, with the PAW one-centre terms)
E sigma→0 (E₀):  -92112.237665 eV

Our DFT code, spin-polarised r²SCAN, polymorph S380, seeded moments: opposed 1 (some lines and columns)
Crystal: 32 atoms, lattice volume = 552.570 Å³
Starting moments: Σ|m| = 32 μB on 32 of 32 sites
SCF iter   1: F=-92103.933437 eV  dr2=1.98e1  M=0.000 μB ∫|m|=5.803 μB
SCF iter   2: F=-92109.350830 eV  dr2=7.92e0  M=0.000 μB ∫|m|=4.680 μB
SCF iter  10: F=-92112.236902 eV  dr2=1.52e-5  M=0.000 μB ∫|m|=0.154 μB
SCF iter  19: F=-92112.237665 eV  dr2=2.06e-11  M=0.000 μB ∫|m|=0.000 μB
SCF converged after 19 iterations
Magnetization: 0.0000 μB (153.0000 up, 153.0000 down)
Absolute magnetization: 0.0000 μB (∫|ρ↑−ρ↓|, with the PAW one-centre terms)
E sigma→0 (E₀):  -92112.237665 eV

Our DFT code, spin-polarised r²SCAN, polymorph S380, seeded moments: opposed 2 (some lines and columns)
Crystal: 32 atoms, lattice volume = 552.570 Å³
Starting moments: Σ|m| = 32 μB on 32 of 32 sites
SCF iter   1: F=-92104.009013 eV  dr2=1.98e1  M=0.000 μB ∫|m|=5.471 μB
SCF iter   2: F=-92109.396492 eV  dr2=7.92e0  M=0.000 μB ∫|m|=4.407 μB
SCF iter  10: F=-92112.236855 eV  dr2=1.86e-5  M=0.000 μB ∫|m|=0.159 μB
SCF iter  19: F=-92112.237665 eV  dr2=2.09e-11  M=0.000 μB ∫|m|=0.000 μB
SCF converged after 19 iterations
Magnetization: 0.0000 μB (153.0000 up, 153.0000 down)
Absolute magnetization: 0.0001 μB (∫|ρ↑−ρ↓|, with the PAW one-centre terms)
E sigma→0 (E₀):  -92112.237665 eV
